# More states and competing phases in DFT: Y2Ti3Pb3H30

DFT here is VASP in r²SCAN+rVV10.

S10, as DFT relaxed it:
P1; a 3.270, b 3.310, c 41.555, α 91.6, β 90.2, γ 90.0
Y 0.666 0.652 0.811
Y 0.169 0.177 0.881
Ti 0.176 0.214 0.990
Ti 0.673 0.697 0.939
Ti 0.679 0.728 0.041
H 0.692 0.162 0.436
H 0.670 0.210 0.546
H 0.180 0.683 0.477
H 0.579 0.252 0.423
H 0.017 0.723 0.603
H 0.163 0.744 0.590
H 0.180 0.752 0.064
H 0.177 0.721 0.015
H 0.671 0.188 0.915
H 0.168 0.665 0.848
H 0.668 0.165 0.846
H 0.166 0.153 0.812
H 0.677 0.222 0.015
H 0.679 0.239 0.063
H 0.174 0.705 0.965
H 0.674 0.205 0.964
H 0.101 0.727 0.384
H 0.045 0.761 0.490
H 0.540 0.212 0.647
H 0.661 0.299 0.661
H 0.782 0.139 0.766
H 0.179 0.811 0.703
H 0.530 0.265 0.532
H 0.638 0.176 0.316
H 0.164 0.641 0.778
H 0.171 0.688 0.915
H 0.547 0.139 0.765
H 0.153 0.716 0.719
H 0.699 0.121 0.333
H 0.202 0.634 0.369
Pb 0.680 0.051 0.185
Pb 0.179 0.617 0.115
Pb 0.182 0.602 0.246
Y has 8 or 14 H at 2.14–2.54 Å; Ti has 8 H at 1.88–2.00 Å; Pb has 0 or 1 H at 2.18 Å; H–H contacts of 0.74–0.77 Å.

The relaxation of S10 on the coarser k-mesh, printed by the script:
step   energy/eV  volume/Å³  force/(eV/Å)  pressure/GPa  cycles
   1  -361.55838    455.835        0.1647         0.204      23
   2  -361.54321    446.772        0.1347         0.735      24
   3  -361.56458    458.861        0.3743        -0.214      23
   4  -361.55712    459.567        0.3191        -0.264      12
   5  -361.57368    457.747        0.3777        -0.033      22
   6  -361.58013    457.171        0.1521        -0.083      12
   7  -361.58256    456.661        0.0786        -0.132      12
   8  -361.58598     455.81        0.1882        -0.173      18
   9   -361.5906     453.63        0.2905        -0.165      22
  10  -361.59354    452.132        0.3505         -0.18      19
  11  -361.59285    451.335        0.4542        -0.118      17
  12  -361.59831    451.287        0.1771         -0.13      12
  13  -361.59744    450.275        0.4225         -0.05      12
  14  -361.60071    450.263        0.1045        -0.088      13
  15  -361.60154    450.078        0.1575         -0.14      12
  16  -361.60247    449.607        0.0368        -0.105      12

VASP's OSZICAR for S10, on the final 10×10×1 k-mesh:
       N       E                     dE             d eps       ncg     rms          rms(c)
DAV:   1    -0.364734743891E+03   -0.36473E+03   -0.13988E+01 20016   0.251E+01    0.892E+00
DAV:   2    -0.369633180686E+03   -0.48984E+01   -0.35187E+01 19528   0.274E+01    0.207E+01
DAV:   3    -0.361406357121E+03    0.82268E+01   -0.30077E+01 19408   0.235E+01    0.436E+00
DAV:   4    -0.361787045560E+03   -0.38069E+00   -0.16423E+00 19880   0.459E+00    0.282E+00
DAV:   5    -0.361760321966E+03    0.26724E-01   -0.96202E-01 19888   0.418E+00    0.228E+00
DAV:   6    -0.361718280719E+03    0.42041E-01   -0.10056E+00 19592   0.375E+00    0.209E+00
DAV:   7    -0.361656699483E+03    0.61581E-01   -0.30389E-01 20000   0.221E+00    0.149E+00
DAV:   8    -0.361648737741E+03    0.79617E-02   -0.31099E-02 20192   0.864E-01    0.108E+00
DAV:   9    -0.361649379986E+03   -0.64224E-03   -0.27004E-03 19288   0.254E-01    0.102E+00
DAV:  10    -0.361635955311E+03    0.13425E-01   -0.46587E-03 17912   0.366E-01    0.690E-01
DAV:  11    -0.361606841089E+03    0.29114E-01   -0.18740E-02 16896   0.710E-01    0.337E-01
DAV:  12    -0.361602508968E+03    0.43321E-02   -0.49667E-03 18896   0.288E-01    0.303E-01
DAV:  13    -0.361595895189E+03    0.66138E-02   -0.12522E-03 17976   0.261E-01    0.243E-01
DAV:  14    -0.361575866725E+03    0.20028E-01   -0.13448E-02 17280   0.868E-01    0.450E-01
DAV:  15    -0.361567257592E+03    0.86091E-02   -0.66390E-03 19616   0.464E-01    0.441E-01
DAV:  16    -0.361558676560E+03    0.85810E-02   -0.28415E-03 19376   0.356E-01    0.426E-01
DAV:  17    -0.361550714624E+03    0.79619E-02   -0.33114E-03 18792   0.338E-01    0.327E-01
DAV:  18    -0.361542792593E+03    0.79220E-02   -0.52076E-03 19144   0.361E-01    0.204E-01
DAV:  19    -0.361534506179E+03    0.82864E-02   -0.30734E-03 18432   0.378E-01    0.305E-01
DAV:  20    -0.361530639730E+03    0.38664E-02   -0.49460E-03 17040   0.487E-01    0.296E-01
DAV:  21    -0.361528956285E+03    0.16834E-02   -0.17608E-03 18640   0.229E-01    0.139E-01
DAV:  22    -0.361528250442E+03    0.70584E-03   -0.13930E-03 17328   0.192E-01    0.891E-02
DAV:  23    -0.361528183716E+03    0.66726E-04   -0.13913E-03 17232   0.124E-01    0.684E-02
DAV:  24    -0.361528204354E+03   -0.20638E-04   -0.76897E-04 15240   0.816E-02    0.281E-02
DAV:  25    -0.361528218045E+03   -0.13691E-04   -0.54710E-05 11808   0.318E-02    0.297E-02
DAV:  26    -0.361528214372E+03    0.36734E-05   -0.32760E-06  9608   0.203E-02
   1 F= -.36152821E+03 E0= -.36150576E+03  d E =-.449163E-01

S13, as DFT relaxed it:
P1; a 3.304, b 3.359, c 42.066, α 91.5, β 92.1, γ 90.1
Y 0.228 0.030 0.885
Y 0.807 0.584 0.051
Ti 0.334 0.102 0.108
Ti 0.277 0.067 0.992
Ti 0.754 0.550 0.943
H 0.605 0.855 0.424
H 0.654 0.877 0.532
H 0.126 0.360 0.465
H 0.481 0.748 0.412
H 0.063 0.289 0.586
H 0.169 0.393 0.573
H 0.325 0.595 0.089
H 0.790 0.073 0.018
H 0.245 0.543 0.922
H 0.213 0.518 0.852
H 0.732 0.534 0.894
H 0.745 0.043 0.922
H 0.291 0.574 0.017
H 0.312 0.086 0.060
H 0.766 0.059 0.968
H 0.266 0.559 0.968
H 0.961 0.259 0.370
H 0.019 0.258 0.478
H 0.579 0.811 0.626
H 0.685 0.930 0.639
H 0.672 0.964 0.747
H 0.190 0.452 0.679
H 0.538 0.765 0.519
H 0.425 0.141 0.291
H 0.714 0.021 0.856
H 0.825 0.096 0.089
H 0.630 0.896 0.730
H 0.103 0.356 0.693
H 0.521 0.089 0.306
H 0.064 0.364 0.357
Pb 0.855 0.617 0.154
Pb 0.194 0.516 0.805
Pb 0.891 0.637 0.226
Y has 12 H at 2.05–2.39 Å; Ti has 5 to 9 H at 1.84–2.04 Å; Pb has 0 or 1 H at 1.97 Å; H–H contacts of 0.74–0.75 Å.

The relaxation of S13 on the coarser k-mesh, printed by the script:
step   energy/eV  volume/Å³  force/(eV/Å)  pressure/GPa  cycles
   1  -361.49511    467.675        0.1108         0.331      37
   2  -361.49511    477.081         0.123        -0.063      24
   3  -361.51447    471.917        0.0435         -0.02      24
   4  -361.52026    466.377        0.0275             0      24

VASP's OSZICAR for S13, on the final 10×10×1 k-mesh:
       N       E                     dE             d eps       ncg     rms          rms(c)
DAV:   1    -0.373644919352E+03   -0.37364E+03   -0.32503E+01 20384   0.321E+01    0.126E+01
DAV:   2    -0.372218088941E+03    0.14268E+01   -0.10206E+02 19304   0.299E+01    0.260E+01
DAV:   3    -0.364893882934E+03    0.73242E+01   -0.82159E+01 19400   0.484E+01    0.105E+01
DAV:   4    -0.362778538224E+03    0.21153E+01   -0.17244E+01 20456   0.169E+01    0.704E+00
DAV:   5    -0.361912423299E+03    0.86611E+00   -0.53408E+00 19832   0.746E+00    0.427E+00
DAV:   6    -0.361762311940E+03    0.15011E+00   -0.48718E-01 20288   0.326E+00    0.315E+00
DAV:   7    -0.361668207147E+03    0.94105E-01   -0.18035E-01 21272   0.236E+00    0.186E+00
DAV:   8    -0.361634240787E+03    0.33966E-01   -0.12154E-01 20888   0.226E+00    0.678E-01
DAV:   9    -0.361633950200E+03    0.29059E-03   -0.40048E-02 19880   0.150E+00    0.499E-01
DAV:  10    -0.361626939913E+03    0.70103E-02   -0.19849E-02 20744   0.799E-01    0.302E-01
DAV:  11    -0.361622993753E+03    0.39462E-02   -0.11346E-02 20432   0.509E-01    0.225E-01
DAV:  12    -0.361619627853E+03    0.33659E-02   -0.51311E-03 19688   0.252E-01    0.219E-01
DAV:  13    -0.361614003883E+03    0.56240E-02   -0.44442E-03 18696   0.251E-01    0.167E-01
DAV:  14    -0.361606681219E+03    0.73227E-02   -0.10125E-03 18824   0.203E-01    0.127E-01
DAV:  15    -0.361597753599E+03    0.89276E-02   -0.13192E-03 18040   0.237E-01    0.146E-01
DAV:  16    -0.361585074817E+03    0.12679E-01   -0.47332E-03 18288   0.465E-01    0.117E-01
DAV:  17    -0.361578742263E+03    0.63326E-02   -0.30589E-03 18224   0.321E-01    0.684E-02
DAV:  18    -0.361576573540E+03    0.21687E-02   -0.21133E-03 16704   0.214E-01    0.627E-02
DAV:  19    -0.361574844890E+03    0.17286E-02   -0.94149E-04 18640   0.193E-01    0.389E-02
DAV:  20    -0.361574325964E+03    0.51893E-03   -0.12296E-03 14656   0.121E-01    0.273E-02
DAV:  21    -0.361573730699E+03    0.59527E-03   -0.31820E-04 15832   0.109E-01    0.204E-02
DAV:  22    -0.361573463305E+03    0.26739E-03   -0.35175E-04 11832   0.764E-02    0.170E-02
DAV:  23    -0.361573338257E+03    0.12505E-03   -0.28465E-04 12640   0.560E-02    0.132E-02
DAV:  24    -0.361573235788E+03    0.10247E-03   -0.99503E-05 13520   0.434E-02    0.119E-02
DAV:  25    -0.361573171908E+03    0.63880E-04   -0.76383E-05 13808   0.371E-02    0.997E-03
DAV:  26    -0.361573118709E+03    0.53200E-04   -0.34332E-05 12792   0.313E-02    0.648E-03
DAV:  27    -0.361573090188E+03    0.28521E-04   -0.35826E-05 13240   0.217E-02    0.571E-03
DAV:  28    -0.361573063821E+03    0.26367E-04   -0.82117E-06 11216   0.202E-02    0.452E-03
DAV:  29    -0.361573037964E+03    0.25857E-04   -0.82850E-06 12336   0.225E-02    0.503E-03
DAV:  30    -0.361573020004E+03    0.17960E-04   -0.97664E-06 12208   0.243E-02    0.260E-03
DAV:  31    -0.361573018214E+03    0.17901E-05   -0.19928E-05 12760   0.177E-02
   1 F= -.36157302E+03 E0= -.36155035E+03  d E =-.453422E-01

S14, as DFT relaxed it:
P1; a 3.292, b 3.368, c 40.421, α 87.9, β 89.7, γ 90.0
Y 0.346 0.101 0.833
Y 0.842 0.568 0.906
Ti 0.371 0.998 0.065
Ti 0.343 0.042 0.966
Ti 0.855 0.520 0.015
H 0.287 0.868 0.454
H 0.230 0.809 0.565
H 0.763 0.352 0.495
H 0.406 0.787 0.440
H 0.841 0.247 0.623
H 0.708 0.290 0.608
H 0.359 0.508 0.043
H 0.355 0.531 0.990
H 0.344 0.066 0.913
H 0.844 0.084 0.872
H 0.345 0.585 0.870
H 0.849 0.601 0.833
H 0.844 0.031 0.990
H 0.865 0.009 0.039
H 0.341 0.552 0.943
H 0.844 0.052 0.942
H 0.919 0.304 0.401
H 0.883 0.265 0.509
H 0.325 0.726 0.666
H 0.196 0.780 0.680
H 0.232 0.624 0.786
H 0.701 0.260 0.721
H 0.366 0.755 0.551
H 0.438 0.850 0.334
H 0.849 0.116 0.799
H 0.866 0.988 0.087
H 0.465 0.625 0.786
H 0.779 0.197 0.738
H 0.336 0.905 0.349
H 0.818 0.402 0.386
Pb 0.997 0.471 0.125
Pb 0.940 0.410 0.261
Pb 0.449 0.938 0.199
Y has 12 or 14 H at 2.14–2.56 Å; Ti has 6 to 9 H at 1.86–2.13 Å; Pb has 0 or 2 H at 2.34 Å; H–H contacts of 0.74–0.77 Å.

The relaxation of S14 on the coarser k-mesh, printed by the script:
step   energy/eV  volume/Å³  force/(eV/Å)  pressure/GPa  cycles
   1  -361.39254    455.636        0.3876         0.286      32
   2  -361.37752    446.575        0.3849         0.797      21
   3  -361.45249    454.955        0.3605         0.109      24
   4  -361.49099    453.464        0.1864          0.09      18
   5   -361.5179    451.345        0.2084         0.065      22
   6  -361.53622    451.363        0.3761        -0.096      22
   7   -361.5495    453.775        0.4598        -0.228      14
   8  -361.55188    454.897         0.621        -0.328      22
   9  -361.57797    453.887        0.3791        -0.284      22
  10  -361.59614    450.036        0.4105        -0.181      22
  11  -361.61052    447.151        0.3798         0.028      22
  12  -361.61742    449.492        0.2929         -0.07      12
  13  -361.61177    454.792        0.3038        -0.285      24
  14  -361.62252    451.766        0.2029        -0.236      23
  15  -361.61237    446.163        0.5739         0.001      22
  16  -361.62351     447.65        0.1675             0      23
  17  -361.62016    448.866        0.3783        -0.098      14
  18  -361.62252    451.239        0.3185         -0.24      22
  19  -361.62346    450.984        0.4128        -0.221      14
  20  -361.60964    446.601        0.6419        -0.036      21
  21  -361.62237    447.092        0.4665         0.045      13
  22  -361.62773    449.016        0.1741        -0.142      23
  23  -361.62917    449.765         0.177        -0.145      14
  24  -361.62946    449.341        0.1939        -0.142      15
  25  -361.62812    448.659        0.3808        -0.154      14
  26  -361.62989    448.402        0.2224        -0.053      15
  27  -361.63114    448.341        0.1577        -0.152      14
  28  -361.63187    448.107        0.1114        -0.138      15
  29  -361.63159     447.49        0.0747        -0.093      15
  30  -361.63185    448.107        0.1108        -0.119      33
  31  -361.62108    439.194        0.1113         0.403      23
  32   -361.6325    447.885        0.0095        -0.109      23

VASP's OSZICAR for S14, on the final 10×10×1 k-mesh:
       N       E                     dE             d eps       ncg     rms          rms(c)
DAV:   1    -0.369695632079E+03   -0.36970E+03   -0.52737E+01 21495   0.287E+01    0.145E+01
DAV:   2    -0.378723451767E+03   -0.90278E+01   -0.20722E+02 21480   0.284E+01    0.380E+01
DAV:   3    -0.365626958852E+03    0.13096E+02   -0.31445E+02 22080   0.496E+01    0.176E+01
DAV:   4    -0.362726348402E+03    0.29006E+01   -0.44848E+01 21450   0.180E+01    0.807E+00
DAV:   5    -0.362041411301E+03    0.68494E+00   -0.27399E+00 21825   0.711E+00    0.449E+00
DAV:   6    -0.361943593138E+03    0.97818E-01   -0.99341E-01 19635   0.467E+00    0.357E+00
DAV:   7    -0.361764128232E+03    0.17946E+00   -0.17399E+00 20835   0.499E+00    0.253E+00
DAV:   8    -0.361680913310E+03    0.83215E-01   -0.29633E-01 21225   0.207E+00    0.152E+00
DAV:   9    -0.361686429759E+03   -0.55164E-02   -0.21994E-02 21915   0.722E-01    0.124E+00
DAV:  10    -0.361702285837E+03   -0.15856E-01   -0.10699E-01 19695   0.150E+00    0.139E+00
DAV:  11    -0.361663700107E+03    0.38586E-01   -0.97339E-02 19410   0.130E+00    0.107E+00
DAV:  12    -0.361652970166E+03    0.10730E-01   -0.24123E-02 19785   0.663E-01    0.526E-01
DAV:  13    -0.361646857858E+03    0.61123E-02   -0.64789E-03 22005   0.364E-01    0.384E-01
DAV:  14    -0.361634619237E+03    0.12239E-01   -0.43838E-03 19485   0.320E-01    0.302E-01
DAV:  15    -0.361629580745E+03    0.50385E-02   -0.33639E-03 19455   0.236E-01    0.258E-01
DAV:  16    -0.361616570742E+03    0.13010E-01   -0.79254E-03 19785   0.360E-01    0.399E-01
DAV:  17    -0.361597111686E+03    0.19459E-01   -0.82551E-03 19215   0.424E-01    0.350E-01
DAV:  18    -0.361592939134E+03    0.41726E-02   -0.27577E-03 18255   0.225E-01    0.212E-01
DAV:  19    -0.361583070528E+03    0.98686E-02   -0.51980E-03 20010   0.463E-01    0.172E-01
DAV:  20    -0.361580287160E+03    0.27834E-02   -0.15392E-03 18615   0.196E-01    0.126E-01
DAV:  21    -0.361576755947E+03    0.35312E-02   -0.11103E-03 20220   0.270E-01    0.651E-02
DAV:  22    -0.361575628371E+03    0.11276E-02   -0.10956E-03 18405   0.182E-01    0.608E-02
DAV:  23    -0.361575399920E+03    0.22845E-03   -0.10256E-03 15300   0.108E-01    0.438E-02
DAV:  24    -0.361575449856E+03   -0.49936E-04   -0.98668E-04 18885   0.826E-02    0.409E-02
DAV:  25    -0.361575472128E+03   -0.22272E-04   -0.17928E-04 14190   0.311E-02    0.400E-02
DAV:  26    -0.361575473252E+03   -0.11242E-05   -0.53629E-06 13485   0.136E-02
   1 F= -.36157547E+03 E0= -.36156031E+03  d E =-.303252E-01

S30, as DFT relaxed it:
P1; a 3.265, b 3.338, c 41.975, α 87.7, β 90.0, γ 90.0
Y 0.523 0.955 0.879
Y 0.022 0.420 0.950
Ti 0.521 0.843 0.105
Ti 0.521 0.891 0.008
Ti 0.021 0.367 0.056
H 0.578 0.721 0.414
H 0.586 0.618 0.521
H 0.082 0.190 0.454
H 0.449 0.653 0.401
H 0.949 0.146 0.575
H 0.083 0.078 0.562
H 0.521 0.354 0.083
H 0.521 0.379 0.032
H 0.522 0.917 0.956
H 0.022 0.937 0.916
H 0.522 0.437 0.914
H 0.023 0.456 0.876
H 0.021 0.879 0.032
H 0.021 0.856 0.079
H 0.522 0.402 0.985
H 0.022 0.902 0.985
H 0.956 0.180 0.361
H 0.941 0.139 0.468
H 0.451 0.637 0.616
H 0.572 0.539 0.629
H 0.547 0.510 0.736
H 0.067 0.025 0.669
H 0.439 0.644 0.508
H 0.473 0.729 0.294
H 0.023 0.973 0.844
H 0.020 0.832 0.126
H 0.478 0.579 0.719
H 0.962 0.109 0.683
H 0.563 0.777 0.310
H 0.073 0.265 0.347
Pb 0.519 0.314 0.163
Pb 0.029 0.985 0.796
Pb 0.019 0.281 0.228
Y has 10 or 12 H at 2.19–2.35 Å; Ti has 6 to 9 H at 1.87–2.16 Å; Pb has 0 to 4 H at 1.99–2.80 Å; H–H contacts of 0.74–0.75 Å.

The relaxation of S30 on the coarser k-mesh, printed by the script:
step   energy/eV  volume/Å³  force/(eV/Å)  pressure/GPa  cycles
   1  -361.44805    456.471        0.1723         0.297      32
   2  -361.44934    465.596        0.1809        -0.145      24
   3  -361.47214    462.547         0.105         -0.08      23
   4  -361.47982    457.835        0.0262        -0.011      23
   5  -361.50978    457.835        0.2558        -0.003      42
   6  -361.49902    448.729        0.2579         0.479      23
   7  -361.47982    457.835        0.0276        -0.008      33
   8  -361.46897     448.73        0.0381         0.476      22
   9  -361.48055    458.073        0.0133        -0.099      22
  10  -361.51014    458.073        0.2664         -0.09      38
  11  -361.50082    448.962        0.2775         0.388      22
  12  -361.52168    457.038        0.0219        -0.087      23

VASP's OSZICAR for S30, on the final 10×10×1 k-mesh:
       N       E                     dE             d eps       ncg     rms          rms(c)
DAV:   1    -0.382293976139E+03   -0.38229E+03   -0.88472E+01 21750   0.312E+01    0.205E+01
DAV:   2    -0.384713030911E+03   -0.24191E+01   -0.33035E+02 21960   0.292E+01    0.419E+01
DAV:   3    -0.370516076169E+03    0.14197E+02   -0.46657E+02 22935   0.711E+01    0.206E+01
DAV:   4    -0.364555080604E+03    0.59610E+01   -0.83557E+01 21030   0.272E+01    0.103E+01
DAV:   5    -0.361879214842E+03    0.26759E+01   -0.64842E+00 21630   0.932E+00    0.506E+00
DAV:   6    -0.361813655669E+03    0.65559E-01   -0.25577E+00 21495   0.714E+00    0.393E+00
DAV:   7    -0.361655867527E+03    0.15779E+00   -0.18548E+00 21450   0.508E+00    0.283E+00
DAV:   8    -0.361576173091E+03    0.79694E-01   -0.80395E-01 21450   0.309E+00    0.102E+00
DAV:   9    -0.361597397733E+03   -0.21225E-01   -0.23536E-01 22080   0.149E+00    0.117E+00
DAV:  10    -0.361583843171E+03    0.13555E-01   -0.15068E-01 20310   0.888E-01    0.544E-01
DAV:  11    -0.361578158976E+03    0.56842E-02   -0.28160E-02 20520   0.538E-01    0.314E-01
DAV:  12    -0.361576245120E+03    0.19139E-02   -0.67018E-03 21135   0.364E-01    0.122E-01
DAV:  13    -0.361572507138E+03    0.37380E-02   -0.22228E-03 20985   0.261E-01    0.150E-01
DAV:  14    -0.361568779997E+03    0.37271E-02   -0.79110E-04 19305   0.166E-01    0.146E-01
DAV:  15    -0.361563030620E+03    0.57494E-02   -0.86850E-04 19290   0.186E-01    0.867E-02
DAV:  16    -0.361551028344E+03    0.12002E-01   -0.26010E-03 19845   0.323E-01    0.131E-01
DAV:  17    -0.361544370113E+03    0.66582E-02   -0.37169E-03 19260   0.419E-01    0.716E-02
DAV:  18    -0.361543197722E+03    0.11724E-02   -0.36859E-03 19365   0.235E-01    0.752E-02
DAV:  19    -0.361542886624E+03    0.31110E-03   -0.18642E-03 17985   0.122E-01    0.409E-02
DAV:  20    -0.361542608609E+03    0.27802E-03   -0.18577E-04 19680   0.562E-02    0.311E-02
DAV:  21    -0.361541866957E+03    0.74165E-03   -0.16017E-04 15795   0.724E-02    0.317E-02
DAV:  22    -0.361541567483E+03    0.29947E-03   -0.17605E-04 16845   0.606E-02    0.222E-02
DAV:  23    -0.361541331648E+03    0.23583E-03   -0.67077E-05 16440   0.419E-02    0.166E-02
DAV:  24    -0.361541093633E+03    0.23802E-03   -0.69689E-05 16365   0.512E-02    0.117E-02
DAV:  25    -0.361541042646E+03    0.50986E-04   -0.96956E-05 15330   0.326E-02    0.104E-02
DAV:  26    -0.361540970119E+03    0.72527E-04   -0.16314E-05 15525   0.254E-02    0.110E-02
DAV:  27    -0.361540897730E+03    0.72389E-04   -0.15612E-05 15105   0.324E-02    0.101E-02
DAV:  28    -0.361540873272E+03    0.24458E-04   -0.21313E-05 14445   0.210E-02    0.751E-03
DAV:  29    -0.361540833336E+03    0.39936E-04   -0.13468E-05 15270   0.307E-02    0.571E-03
DAV:  30    -0.361540828330E+03    0.50064E-05   -0.21186E-05 13515   0.211E-02
   1 F= -.36154083E+03 E0= -.36152167E+03  d E =-.383127E-01

S178, as DFT relaxed it:
P1; a 3.367, b 5.313, c 28.079, α 86.5, β 89.8, γ 89.9
Y 0.600 0.951 0.656
Y 0.057 0.690 0.872
Ti 0.560 0.593 0.767
Ti 0.556 0.211 0.853
Ti 0.065 0.070 0.767
H 0.924 0.024 0.398
H 0.003 0.031 0.279
H 0.636 0.050 0.182
H 0.990 0.167 0.080
H 0.521 0.185 0.978
H 0.122 0.089 0.097
H 0.513 0.615 0.260
H 0.150 0.639 0.164
H 0.588 0.449 0.445
H 0.977 0.019 0.424
H 0.060 0.724 0.787
H 0.059 0.059 0.832
H 0.568 0.930 0.738
H 0.495 0.148 0.004
H 0.555 0.919 0.894
H 0.166 0.540 0.361
H 0.661 0.539 0.247
H 0.009 0.572 0.149
H 0.508 0.591 0.054
H 0.991 0.649 0.962
H 0.654 0.692 0.058
H 0.149 0.100 0.294
H 0.482 0.134 0.191
H 0.484 0.567 0.451
H 0.022 0.543 0.341
H 0.563 0.237 0.785
H 0.558 0.459 0.903
H 0.558 0.547 0.832
H 0.108 0.770 0.960
H 0.057 0.281 0.881
Pb 0.844 0.460 0.581
Pb 0.078 0.439 0.689
Pb 0.204 0.971 0.541
Y has 1 or 11 H at 2.17–2.54 Å; Ti has 5 to 8 H at 1.82–2.03 Å; H–H contacts of 0.74–0.75 Å; Ti–Pb contacts of 2.85–2.88 Å; Ti–Ti contacts of 3.03 Å.

The relaxation of S178 on the coarser k-mesh, printed by the script:
step   energy/eV  volume/Å³  force/(eV/Å)  pressure/GPa  cycles
   1  -360.13307    504.759        0.1639         0.205      14
   2  -360.12433    494.787        0.1601         0.496      14
   3  -360.15689    505.835        0.0413        -0.099      14
   4  -360.15934    503.661        0.1089        -0.151      13
   5  -360.16217     503.17        0.0142        -0.133      14
   6  -360.15506     503.17        0.2282        -0.149      16
   7  -360.15183    493.679        0.2391         0.128      14
   8  -360.17274    503.903        0.1352        -0.148      15
   9   -360.1767    500.787        0.0715        -0.064      13
  10  -360.17843    501.421        0.0261        -0.089      14

VASP's OSZICAR for S178, on the final 10×6×2 k-mesh:
       N       E                     dE             d eps       ncg     rms          rms(c)
DAV:   1    -0.435848661845E+03   -0.43585E+03   -0.23494E+02 27776   0.608E+01    0.501E+01
DAV:   2    -0.985662548290E+03   -0.54981E+03   -0.45170E+03 27688   0.291E+02    0.101E+02
DAV:   3    -0.384662650490E+03    0.60100E+03   -0.16038E+03 28064   0.144E+02    0.549E+01
DAV:   4    -0.374819116390E+03    0.98435E+01   -0.32875E+02 27416   0.110E+02    0.231E+01
DAV:   5    -0.368966859001E+03    0.58523E+01   -0.51693E+01 26672   0.296E+01    0.181E+01
DAV:   6    -0.364145030305E+03    0.48218E+01   -0.12086E+01 27576   0.154E+01    0.117E+01
DAV:   7    -0.361264935883E+03    0.28801E+01   -0.53550E+00 26920   0.954E+00    0.712E+00
DAV:   8    -0.360810724613E+03    0.45421E+00   -0.15047E+00 26992   0.581E+00    0.494E+00
DAV:   9    -0.360990261532E+03   -0.17954E+00   -0.19821E-01 25528   0.301E+00    0.563E+00
DAV:  10    -0.360595853199E+03    0.39441E+00   -0.31535E-01 24720   0.229E+00    0.410E+00
DAV:  11    -0.360351728616E+03    0.24412E+00   -0.29138E-01 25472   0.249E+00    0.272E+00
DAV:  12    -0.360200357302E+03    0.15137E+00   -0.54276E-01 25320   0.335E+00    0.622E-01
DAV:  13    -0.360208177451E+03   -0.78201E-02   -0.63040E-02 24688   0.123E+00    0.564E-01
DAV:  14    -0.360216014881E+03   -0.78374E-02   -0.19529E-02 26344   0.705E-01    0.742E-01
DAV:  15    -0.360203099140E+03    0.12916E-01   -0.64315E-02 24456   0.128E+00    0.509E-01
DAV:  16    -0.360199306756E+03    0.37924E-02   -0.92188E-03 23064   0.578E-01    0.312E-01
DAV:  17    -0.360199347981E+03   -0.41225E-04   -0.44785E-03 24840   0.275E-01    0.234E-01
DAV:  18    -0.360199197305E+03    0.15068E-03   -0.77428E-04 23912   0.153E-01    0.175E-01
DAV:  19    -0.360199121892E+03    0.75414E-04   -0.10741E-03 22832   0.145E-01    0.131E-01
DAV:  20    -0.360198790798E+03    0.33109E-03   -0.87158E-04 22232   0.252E-01    0.967E-02
DAV:  21    -0.360198824426E+03   -0.33628E-04   -0.52779E-04 22832   0.131E-01    0.698E-02
DAV:  22    -0.360198799015E+03    0.25411E-04   -0.70551E-05 19864   0.648E-02    0.700E-02
DAV:  23    -0.360198693097E+03    0.10592E-03   -0.89738E-05 18888   0.716E-02    0.578E-02
DAV:  24    -0.360198657714E+03    0.35383E-04   -0.12404E-04 15568   0.558E-02    0.544E-02
DAV:  25    -0.360198652716E+03    0.49981E-05   -0.51613E-05 15024   0.381E-02
   1 F= -.36019865E+03 E0= -.36017844E+03  d E =-.404274E-01

F1-2, as DFT relaxed it:
P1; a 3.256, b 3.266, c 42.103, α 92.1, β 92.1, γ 90.0
Y 0.669 0.932 0.810
Y 0.728 0.988 0.931
Ti 0.257 0.516 0.991
Ti 0.199 0.461 0.872
Ti 0.782 0.041 0.043
H 0.401 0.210 0.438
H 0.443 0.256 0.548
H 0.914 0.727 0.480
H 0.511 0.315 0.425
H 0.086 0.886 0.603
H 0.963 0.771 0.590
H 0.793 0.552 0.065
H 0.769 0.529 0.017
H 0.211 0.972 0.897
H 0.687 0.449 0.846
H 0.188 0.949 0.848
H 0.170 0.432 0.810
H 0.269 0.028 0.016
H 0.292 0.052 0.065
H 0.745 0.504 0.966
H 0.245 0.005 0.966
H 0.988 0.786 0.384
H 0.034 0.847 0.493
H 0.602 0.389 0.646
H 0.502 0.287 0.660
H 0.529 0.409 0.764
H 0.037 0.801 0.702
H 0.554 0.364 0.535
H 0.445 0.228 0.317
H 0.154 0.917 0.778
H 0.711 0.472 0.896
H 0.764 0.409 0.764
H 0.106 0.867 0.719
H 0.368 0.162 0.333
H 0.874 0.674 0.371
Pb 0.354 0.115 0.186
Pb 0.819 0.580 0.118
Pb 0.882 0.644 0.247
Y has 8 or 10 H at 2.12–2.31 Å; Ti has 8 H at 1.86–2.00 Å; Pb has 0 or 1 H at 2.19 Å; H–H contacts of 0.74–0.77 Å.

The relaxation of F1-2 on the coarser k-mesh, printed by the script:
step   energy/eV  volume/Å³  force/(eV/Å)  pressure/GPa  cycles
   1  -361.35798    448.783        0.1358         0.284      26
   2  -361.35224    457.815        0.1246        -0.281      23
   3  -361.36987    451.087        0.2214        -0.157      22
   4  -361.36442    450.159        0.2743        -0.105      12
   5  -361.37795    448.833        0.0391        -0.044      22
   6  -361.37912    447.082         0.037         -0.04      13

VASP's OSZICAR for F1-2, on the final 10×10×1 k-mesh:
       N       E                     dE             d eps       ncg     rms          rms(c)
DAV:   1    -0.386007921620E+03   -0.38601E+03   -0.99946E+01 20896   0.406E+01    0.297E+01
DAV:   2    -0.418362140487E+03   -0.32354E+02   -0.38714E+02 20392   0.104E+02    0.560E+01
DAV:   3    -0.383184621740E+03    0.35178E+02   -0.36246E+02 20760   0.782E+01    0.236E+01
DAV:   4    -0.367005588731E+03    0.16179E+02   -0.14542E+01 20160   0.192E+01    0.168E+01
DAV:   5    -0.362871798705E+03    0.41338E+01   -0.65746E+00 20168   0.119E+01    0.915E+00
DAV:   6    -0.361554182162E+03    0.13176E+01   -0.52523E+00 21288   0.109E+01    0.298E+00
DAV:   7    -0.361548904314E+03    0.52778E-02   -0.94519E-01 19800   0.561E+00    0.194E+00
DAV:   8    -0.361605619430E+03   -0.56715E-01   -0.53317E-01 19800   0.394E+00    0.272E+00
DAV:   9    -0.361472043823E+03    0.13358E+00   -0.32220E-01 18680   0.295E+00    0.758E-01
DAV:  10    -0.361466151949E+03    0.58919E-02   -0.54002E-02 20264   0.868E-01    0.736E-01
DAV:  11    -0.361452923375E+03    0.13229E-01   -0.14971E-02 18880   0.603E-01    0.775E-01
DAV:  12    -0.361425558074E+03    0.27365E-01   -0.32022E-02 17968   0.737E-01    0.463E-01
DAV:  13    -0.361413970785E+03    0.11587E-01   -0.81390E-03 19160   0.412E-01    0.418E-01
DAV:  14    -0.361400381527E+03    0.13589E-01   -0.35554E-03 18728   0.339E-01    0.391E-01
DAV:  15    -0.361378583005E+03    0.21799E-01   -0.71927E-03 17416   0.480E-01    0.207E-01
DAV:  16    -0.361370549163E+03    0.80338E-02   -0.57532E-03 18320   0.322E-01    0.243E-01
DAV:  17    -0.361356051224E+03    0.14498E-01   -0.17026E-03 18832   0.228E-01    0.174E-01
DAV:  18    -0.361352812674E+03    0.32385E-02   -0.13739E-03 16816   0.114E-01    0.193E-01
DAV:  19    -0.361351691417E+03    0.11213E-02   -0.30993E-04 16008   0.516E-02    0.189E-01
DAV:  20    -0.361349555960E+03    0.21355E-02   -0.58479E-05 15664   0.527E-02    0.172E-01
DAV:  21    -0.361324509717E+03    0.25046E-01   -0.55741E-03 17504   0.476E-01    0.186E-01
DAV:  22    -0.361319105980E+03    0.54037E-02   -0.28910E-03 17648   0.241E-01    0.139E-01
DAV:  23    -0.361314646056E+03    0.44599E-02   -0.15943E-03 18128   0.257E-01    0.889E-02
DAV:  24    -0.361311762776E+03    0.28833E-02   -0.17844E-03 18344   0.290E-01    0.109E-01
DAV:  25    -0.361311917163E+03   -0.15439E-03   -0.34172E-03 15992   0.143E-01    0.740E-02
DAV:  26    -0.361311927298E+03   -0.10135E-04   -0.11717E-03 16112   0.850E-02    0.457E-02
DAV:  27    -0.361311940277E+03   -0.12979E-04   -0.97258E-05 12656   0.405E-02    0.378E-02
DAV:  28    -0.361311852932E+03    0.87345E-04   -0.52781E-05 12080   0.452E-02    0.236E-02
DAV:  29    -0.361311850502E+03    0.24300E-05   -0.12337E-04 14624   0.865E-02    0.411E-02
DAV:  30    -0.361311841803E+03    0.86992E-05   -0.63628E-05 12808   0.418E-02
   1 F= -.36131184E+03 E0= -.36129740E+03  d E =-.288741E-01

F2-2, as DFT relaxed it:
P1; a 3.364, b 3.414, c 41.019, α 89.9, β 87.8, γ 89.4
Y 0.523 0.862 0.048
Y 0.992 0.361 0.116
Ti 0.092 0.363 0.895
Ti 0.052 0.357 0.987
Ti 0.586 0.835 0.940
H 0.327 0.332 0.582
H 0.382 0.315 0.473
H 0.851 0.824 0.541
H 0.209 0.239 0.595
H 0.802 0.714 0.418
H 0.902 0.818 0.431
H 0.580 0.349 0.914
H 0.068 0.874 0.966
H 0.009 0.861 0.078
H 0.478 0.360 0.146
H 0.495 0.861 0.108
H 0.509 0.361 0.077
H 0.555 0.343 0.966
H 0.032 0.442 0.940
H 0.039 0.865 0.013
H 0.537 0.362 0.013
H 0.692 0.757 0.637
H 0.749 0.723 0.527
H 0.322 0.222 0.377
H 0.428 0.327 0.363
H 0.437 0.334 0.258
H 0.941 0.836 0.324
H 0.267 0.213 0.486
H 0.166 0.303 0.707
H 0.977 0.860 0.149
H 0.090 0.870 0.913
H 0.393 0.279 0.275
H 0.856 0.748 0.309
H 0.253 0.360 0.690
H 0.788 0.850 0.651
Pb 0.614 0.866 0.848
Pb 0.962 0.861 0.197
Pb 0.642 0.860 0.774
Y has 9 or 12 H at 2.08–2.47 Å; Ti has 5 to 10 H at 1.84–2.31 Å; Pb has 0 or 1 H at 1.96 Å; H–H contacts of 0.74–0.75 Å; Ti–Ti contacts of 2.96–3.03 Å.

The relaxation of F2-2 on the coarser k-mesh, printed by the script:
step   energy/eV  volume/Å³  force/(eV/Å)  pressure/GPa  cycles
   1  -361.06549    470.221        0.2573         0.256      38
   2  -361.05076    460.871        0.2326         0.681      24
   3  -361.09934    473.132         0.134        -0.047      19
   4  -361.10879    474.343        0.0589        -0.154      23
   5  -361.11202    473.433        0.1027        -0.183      22
   6   -361.1134    471.451        0.0866        -0.117      13
   7  -361.11577     471.62        0.0449        -0.083      13
   8  -361.11712    470.847        0.0309        -0.107      15

VASP's OSZICAR for F2-2, on the final 10×10×1 k-mesh:
       N       E                     dE             d eps       ncg     rms          rms(c)
DAV:   1    -0.362663866673E+03   -0.36266E+03   -0.65175E+00 19008   0.187E+01    0.929E+00
DAV:   2    -0.367983540012E+03   -0.53197E+01   -0.33392E+01 19984   0.333E+01    0.191E+01
DAV:   3    -0.361629595217E+03    0.63539E+01   -0.15311E+01 19512   0.230E+01    0.546E+00
DAV:   4    -0.361304646946E+03    0.32495E+00   -0.15446E+00 20728   0.529E+00    0.277E+00
DAV:   5    -0.361272710665E+03    0.31936E-01   -0.39732E-01 19504   0.284E+00    0.219E+00
DAV:   6    -0.361183585975E+03    0.89125E-01   -0.28500E-01 20600   0.287E+00    0.794E-01
DAV:   7    -0.361179477977E+03    0.41080E-02   -0.51309E-02 20312   0.122E+00    0.469E-01
DAV:   8    -0.361175451465E+03    0.40265E-02   -0.83074E-03 20128   0.686E-01    0.324E-01
DAV:   9    -0.361173112531E+03    0.23389E-02   -0.26256E-03 20592   0.447E-01    0.346E-01
DAV:  10    -0.361165513621E+03    0.75989E-02   -0.61457E-03 20432   0.417E-01    0.131E-01
DAV:  11    -0.361163477524E+03    0.20361E-02   -0.23172E-03 19128   0.287E-01    0.696E-02
DAV:  12    -0.361162554492E+03    0.92303E-03   -0.41086E-04 19584   0.103E-01    0.724E-02
DAV:  13    -0.361154406416E+03    0.81481E-02   -0.15003E-03 17968   0.277E-01    0.105E-01
DAV:  14    -0.361149949697E+03    0.44567E-02   -0.15271E-03 18208   0.209E-01    0.141E-01
DAV:  15    -0.361145769550E+03    0.41801E-02   -0.14065E-03 17672   0.305E-01    0.851E-02
DAV:  16    -0.361144259161E+03    0.15104E-02   -0.15379E-03 18456   0.197E-01    0.619E-02
DAV:  17    -0.361141904783E+03    0.23544E-02   -0.55325E-04 18392   0.192E-01    0.591E-02
DAV:  18    -0.361140633508E+03    0.12713E-02   -0.57930E-04 16856   0.168E-01    0.540E-02
DAV:  19    -0.361139872490E+03    0.76102E-03   -0.59194E-04 18128   0.162E-01    0.466E-02
DAV:  20    -0.361139392010E+03    0.48048E-03   -0.35947E-04 17032   0.161E-01    0.253E-02
DAV:  21    -0.361139378708E+03    0.13302E-04   -0.84347E-04 13360   0.773E-02    0.193E-02
DAV:  22    -0.361139344922E+03    0.33787E-04   -0.15097E-04 12480   0.470E-02    0.159E-02
DAV:  23    -0.361139312975E+03    0.31947E-04   -0.50495E-05 11720   0.407E-02    0.158E-02
DAV:  24    -0.361139269152E+03    0.43822E-04   -0.30948E-05 12080   0.498E-02    0.711E-03
DAV:  25    -0.361139242218E+03    0.26934E-04   -0.18803E-05 12440   0.294E-02    0.767E-03
DAV:  26    -0.361139200333E+03    0.41885E-04   -0.20848E-05 12624   0.353E-02    0.759E-03
DAV:  27    -0.361139189004E+03    0.11329E-04   -0.23904E-05 11784   0.266E-02
   1 F= -.36113919E+03 E0= -.36112600E+03  d E =-.263794E-01

YTi2H15Pb, as DFT relaxed it:
P1; a 3.286, b 5.344, c 23.690, α 85.9, β 86.3, γ 90.0
Y 0.729 0.637 0.142
Y 0.265 0.160 0.065
Ti 0.112 0.433 0.397
Ti 0.561 0.571 0.507
Ti 0.611 0.935 0.399
Ti 0.060 0.072 0.508
H 0.550 0.226 0.531
H 0.022 0.993 0.592
H 0.428 0.749 0.787
H 0.834 0.571 0.924
H 0.388 0.891 0.985
H 0.823 0.658 0.898
H 0.020 0.141 0.590
H 0.352 0.630 0.802
H 0.073 0.416 0.480
H 0.522 0.493 0.591
H 0.621 0.276 0.376
H 0.761 0.896 0.068
H 0.119 0.782 0.381
H 0.198 0.958 0.976
H 0.227 0.908 0.144
H 0.050 0.725 0.531
H 0.017 0.622 0.672
H 0.527 0.204 0.701
H 0.448 0.212 0.873
H 0.792 0.291 0.012
H 0.335 0.116 0.859
H 0.915 0.681 0.697
H 0.425 0.101 0.687
H 0.573 0.916 0.481
H 0.525 0.641 0.589
H 0.598 0.588 0.426
H 0.210 0.456 0.184
H 0.098 0.091 0.426
H 0.255 0.553 0.084
H 0.740 0.259 0.119
Pb 0.169 0.167 0.272
Pb 0.660 0.658 0.291
Y has 8 or 10 H at 2.12–2.47 Å; Ti has 7 or 9 H at 1.86–2.02 Å; Pb has 1 or 6 H at 2.51–3.26 Å; H–H contacts of 0.74–0.79 Å.

The relaxation of YTi2H15Pb on the coarser k-mesh, printed by the script:
step   energy/eV  volume/Å³  force/(eV/Å)  pressure/GPa  cycles
   1   -321.8263    418.314         0.214         0.128      92
   2  -321.81761     410.87        0.2106         0.546      14
   3  -321.83557    423.158        0.1052        -0.411      14
   4  -321.85092    416.853        0.0746        -0.001      13
   5  -321.85255    416.292        0.0332         0.001      13
   6  -321.82048    416.292        0.1278         0.023      87
   7  -321.81502    408.986        0.1085         0.404      13
   8  -321.85256    416.292          0.03        -0.022      30
   9  -321.84237     408.99         0.044         0.368      13
  10  -321.85221    418.025        0.0436        -0.187      13
  11  -321.85456    416.845        0.0127         -0.12      13
  12  -321.82396    416.845        0.1278        -0.083      30
  13  -321.82031    409.467        0.1046         0.304      13
  14  -321.82896    416.152        0.1082        -0.164      14
  15  -321.83146    414.064        0.0374        -0.054      13

VASP's OSZICAR for YTi2H15Pb, on the final 10×6×2 k-mesh:
       N       E                     dE             d eps       ncg     rms          rms(c)
DAV:   1    -0.363450330790E+03   -0.36345E+03   -0.91185E+01 27075   0.268E+01    0.667E+01
DAV:   2    -0.128357253274E+04   -0.92012E+03   -0.61400E+03 27825   0.220E+02    0.192E+02
DAV:   3    -0.322184879999E+03    0.96139E+03   -0.36565E+03 30525   0.136E+02    0.300E+01
DAV:   4    -0.321222222387E+03    0.96266E+00   -0.29804E+02 26010   0.476E+01    0.148E+01
DAV:   5    -0.324423180095E+03   -0.32010E+01   -0.53763E+01 27990   0.248E+01    0.108E+01
DAV:   6    -0.323489284288E+03    0.93390E+00   -0.85606E+00 27060   0.113E+01    0.905E+00
DAV:   7    -0.323034599028E+03    0.45469E+00   -0.30576E+00 27345   0.575E+00    0.817E+00
DAV:   8    -0.323160945267E+03   -0.12635E+00   -0.28662E-01 27360   0.235E+00    0.818E+00
DAV:   9    -0.322745787601E+03    0.41516E+00   -0.20957E-01 27060   0.174E+00    0.675E+00
DAV:  10    -0.322453571259E+03    0.29222E+00   -0.23643E-01 26745   0.188E+00    0.554E+00
DAV:  11    -0.322213165186E+03    0.24041E+00   -0.25180E-01 25860   0.204E+00    0.412E+00
DAV:  12    -0.322022825009E+03    0.19034E+00   -0.39475E-01 26940   0.210E+00    0.232E+00
DAV:  13    -0.321977780122E+03    0.45045E-01   -0.86025E-02 26550   0.111E+00    0.174E+00
DAV:  14    -0.321952996285E+03    0.24784E-01   -0.28886E-02 27135   0.695E-01    0.151E+00
DAV:  15    -0.321926540525E+03    0.26456E-01   -0.11887E-02 27345   0.450E-01    0.127E+00
DAV:  16    -0.321888171848E+03    0.38369E-01   -0.22671E-02 28155   0.630E-01    0.108E+00
DAV:  17    -0.321861383734E+03    0.26788E-01   -0.26922E-02 25635   0.642E-01    0.643E-01
DAV:  18    -0.321848822690E+03    0.12561E-01   -0.22025E-02 26910   0.655E-01    0.352E-01
DAV:  19    -0.321843261740E+03    0.55609E-02   -0.11713E-02 27915   0.502E-01    0.112E-01
DAV:  20    -0.321843720726E+03   -0.45899E-03   -0.47792E-03 21405   0.170E-01    0.114E-01
DAV:  21    -0.321843838175E+03   -0.11745E-03   -0.41162E-04 25560   0.985E-02    0.107E-01
DAV:  22    -0.321843560508E+03    0.27767E-03   -0.39288E-04 24015   0.958E-02    0.572E-02
DAV:  23    -0.321843557742E+03    0.27666E-05   -0.18223E-04 20310   0.755E-02    0.484E-02
DAV:  24    -0.321843514271E+03    0.43471E-04   -0.80099E-05 23310   0.421E-02    0.521E-02
DAV:  25    -0.321843516390E+03   -0.21197E-05   -0.22232E-05 17145   0.160E-02
   1 F= -.32184352E+03 E0= -.32183148E+03  d E =-.240743E-01

Y2Ti3H24Pb3, as DFT relaxed it:
P1; a 5.852, b 5.872, c 24.865, α 93.1, β 90.5, γ 119.6
Y 0.324 0.258 0.395
Y 0.349 0.321 0.643
Y 0.667 0.969 0.604
Y 0.977 0.583 0.403
Ti 0.157 0.460 0.519
Ti 0.139 0.955 0.521
Ti 0.994 0.634 0.630
Ti 0.652 0.925 0.472
Ti 0.638 0.427 0.522
Ti 0.571 0.855 0.356
H 0.708 0.682 0.643
H 0.918 0.093 0.529
H 0.255 0.757 0.480
H 0.427 0.707 0.416
H 0.106 0.369 0.445
H 0.985 0.625 0.550
H 0.318 0.255 0.483
H 0.823 0.311 0.482
H 0.683 0.357 0.595
H 0.327 0.941 0.645
H 0.040 0.951 0.596
H 0.667 0.136 0.407
H 0.648 0.584 0.361
H 0.278 0.898 0.361
H 0.919 0.698 0.015
H 0.300 0.990 0.130
H 0.145 0.309 0.865
H 0.780 0.011 0.099
H 0.618 0.315 0.902
H 0.420 0.117 0.024
H 0.428 0.591 0.978
H 0.679 0.878 0.860
H 0.744 0.447 0.139
H 0.965 0.154 0.994
H 0.179 0.883 0.909
H 0.522 0.214 0.007
H 0.938 0.006 0.348
H 0.683 0.869 0.095
H 0.745 0.439 0.908
H 0.964 0.168 0.964
H 0.177 0.864 0.879
H 0.205 0.482 0.090
H 0.986 0.321 0.643
H 0.535 0.685 0.528
H 0.257 0.531 0.346
H 0.994 0.927 0.450
H 0.729 0.396 0.679
H 0.653 0.551 0.454
H 0.274 0.600 0.596
H 0.008 0.640 0.013
H 0.168 0.926 0.116
H 0.749 0.447 0.109
H 0.672 0.872 0.889
H 0.489 0.735 0.984
H 0.232 0.439 0.880
H 0.266 0.397 0.086
H 0.507 0.066 0.528
H 0.317 0.290 0.558
Pb 0.700 0.398 0.765
Pb 0.980 0.007 0.739
Pb 0.332 0.722 0.739
Pb 0.318 0.584 0.241
Pb 0.626 0.246 0.271
Pb 0.961 0.911 0.256
Y has 8 to 10 H at 2.07–2.49 Å; Ti has 6 to 9 H at 1.76–2.07 Å; Pb has 0 to 2 H at 2.16–3.16 Å; H–H contacts of 0.74–0.75 Å; Ti–Ti contacts of 2.87–3.04 Å.

The relaxation of Y2Ti3H24Pb3 on the coarser k-mesh, printed by the script:
step   energy/eV  volume/Å³  force/(eV/Å)  pressure/GPa  cycles
   1  -681.85026    749.544        0.2995         0.514      28
   2  -681.86155    760.159        0.2363         0.176      15
   3  -681.91877    756.433         0.127          0.15      14
   4  -681.94675    749.897        0.1071         0.193      15
   5  -681.96118    745.034        0.0854         0.097      15
   6  -681.97016    741.855        0.1022        -0.021      14
   7  -681.97513    741.957        0.0347        -0.126      15
   8  -682.02027    741.957        0.1643        -0.091      25
   9  -682.01139    730.836        0.1632         0.219      15
  10  -682.03063    741.582        0.1678         -0.04      14
  11  -682.04176    743.262        0.0445        -0.132      15
  12  -682.04185    742.394        0.0707        -0.111      15
  13  -682.04535    741.454        0.0283        -0.085      15

VASP's OSZICAR for Y2Ti3H24Pb3, on the final 7×7×2 k-mesh:
       N       E                     dE             d eps       ncg     rms          rms(c)
DAV:   1    -0.720322047351E+03   -0.72032E+03   -0.76205E+01 35184   0.340E+01    0.297E+01
DAV:   2    -0.114807001279E+04   -0.42775E+03   -0.64456E+02 36060   0.158E+02    0.949E+01
DAV:   3    -0.711798654009E+03    0.43627E+03   -0.14569E+02 38184   0.121E+02    0.399E+01
DAV:   4    -0.697580882666E+03    0.14218E+02   -0.13515E+02 35880   0.451E+01    0.189E+01
DAV:   5    -0.689524828641E+03    0.80561E+01   -0.38525E+01 36780   0.170E+01    0.149E+01
DAV:   6    -0.687227304080E+03    0.22975E+01   -0.89411E+00 37020   0.110E+01    0.123E+01
DAV:   7    -0.684223503113E+03    0.30038E+01   -0.36267E+00 37356   0.677E+00    0.890E+00
DAV:   8    -0.682671882507E+03    0.15516E+01   -0.21640E+00 37524   0.642E+00    0.482E+00
DAV:   9    -0.682452315864E+03    0.21957E+00   -0.71715E-01 37428   0.369E+00    0.357E+00
DAV:  10    -0.682441144779E+03    0.11171E-01   -0.12074E-01 35436   0.194E+00    0.356E+00
DAV:  11    -0.682436766665E+03    0.43781E-02   -0.51324E-02 36132   0.123E+00    0.362E+00
DAV:  12    -0.682304275204E+03    0.13249E+00   -0.33581E-02 36204   0.114E+00    0.286E+00
DAV:  13    -0.682179734883E+03    0.12454E+00   -0.84849E-02 36624   0.133E+00    0.196E+00
DAV:  14    -0.682089710502E+03    0.90024E-01   -0.97582E-02 35964   0.177E+00    0.779E-01
DAV:  15    -0.682085693570E+03    0.40169E-02   -0.83806E-02 36924   0.147E+00    0.856E-01
DAV:  16    -0.682081052762E+03    0.46408E-02   -0.15565E-02 33120   0.624E-01    0.577E-01
DAV:  17    -0.682080933702E+03    0.11906E-03   -0.14692E-03 34212   0.202E-01    0.604E-01
DAV:  18    -0.682073886090E+03    0.70476E-02   -0.11000E-02 34584   0.776E-01    0.297E-01
DAV:  19    -0.682073881377E+03    0.47137E-05   -0.42130E-03 34752   0.207E-01    0.229E-01
DAV:  20    -0.682073898096E+03   -0.16719E-04   -0.65622E-04 31800   0.121E-01    0.211E-01
DAV:  21    -0.682073807381E+03    0.90715E-04   -0.12657E-04 27780   0.888E-02    0.174E-01
DAV:  22    -0.682073189972E+03    0.61741E-03   -0.96860E-04 30324   0.171E-01    0.131E-01
DAV:  23    -0.682073187536E+03    0.24365E-05   -0.34143E-04 31860   0.899E-02    0.647E-02
DAV:  24    -0.682073237970E+03   -0.50434E-04   -0.97540E-05 28320   0.623E-02    0.827E-02
DAV:  25    -0.682073219888E+03    0.18081E-04   -0.53822E-05 23244   0.346E-02
   1 F= -.68207322E+03 E0= -.68204544E+03  d E =-.555547E-01

TiH2, as DFT relaxed it:
I4/mmm; a 3.187, b 3.187, c 4.167, α 90.0, β 90.0, γ 90.0
Ti 2a 0.000 0.000 0.000
H 4d 0.500 0.000 0.250
Ti has 8 H at 1.90 Å.

The relaxation of TiH2 on the coarser k-mesh, printed by the script:
step  energy/eV  volume/Å³  force/(eV/Å)  pressure/GPa  cycles
   1  -23.42497      21.57             0        -2.792       7
   2  -23.42082     20.906             0         1.291       8
   3  -23.42722     21.002             0         1.273       8
   4  -23.42872     21.159             0        -0.026       8

VASP's OSZICAR for TiH2, on the final 13×13×15 k-mesh:
       N       E                     dE             d eps       ncg     rms          rms(c)
DAV:   1    -0.234324382604E+02   -0.23432E+02   -0.23326E-01 41348   0.600E+00    0.445E-01
DAV:   2    -0.234315134297E+02    0.92483E-03   -0.40146E-03 43944   0.145E+00    0.192E-01
DAV:   3    -0.234318107659E+02   -0.29734E-03   -0.46030E-04 42288   0.194E-01    0.101E-01
DAV:   4    -0.234320189785E+02   -0.20821E-03   -0.21056E-04 42688   0.139E-01    0.143E-02
DAV:   5    -0.234320236631E+02   -0.46846E-05   -0.79517E-06 43096   0.446E-02    0.567E-03
DAV:   6    -0.234320244736E+02   -0.81057E-06   -0.42416E-07 24936   0.128E-02
   1 F= -.23432024E+02 E0= -.23429687E+02  d E =-.467545E-02

Further known sources of error: the mesh of k-points or wave vectors.
